# A search for the first reaction for F3-1: YbVPSe2NO13

Its self-consistent runs, the preliminary ones and those for corrections included. Energies and band edges depend on the cutoff and k-points, and different programs and functionals share no zero
| Program | Functional | Cutoff (eV) | Cell | Å³/atom | k-points | Energy (eV) | Pressure (GPa) | Largest force (eV/Å) |
| --- | --- | --- | --- | --- | --- | --- | --- | --- |
| VASP | r2scan+rvv10 (spin) | 500 | Se8O16 | 15.414 | 7 | −223.52324 |  | 0.1769 |
| VASP | r2scan+rvv10 | 600 | Se8O16 | 14.462 | 5 | −223.63395 | 0.028 | 0.0123 |
| VASP | r2scan+rvv10 | 600 | Se8O16 | 14.462 | 12 | −223.63981 | 0.015 | 0.0177 |
| VASP | r2scan+rvv10 (spin) | 500 | V4N12O40 | 12.907 | 5 | −446.52549 |  | 1.1079 |
| VASP | r2scan+rvv10 | 600 | V4N12O40 | 12.231 | 4 | −447.01261 | −0.074 | 0.0337 |
| VASP | r2scan+rvv10 | 600 | V4N12O40 | 12.231 | 15 | −447.01324 | −0.182 | 0.0351 |
| VASP | r2scan+rvv10 (spin) | 500 | Yb2P2O8 | 11.433 | 9 | −170.47755 |  | 0.0409 |
| VASP | r2scan+rvv10 (spin) | 600 | Yb2P2O8 | 11.539 | 13 | −170.53058 | −0.226 | 0.0017 |
| VASP | r2scan+rvv10 | 500 | Yb2P2O8 | 11.539 | 18 | −169.64162 |  | 0.0895 |
| VASP | r2scan+rvv10 (spin) | 500 | Yb2P2O8 | 11.539 | 18 | −170.47937 |  | 0.0200 |
| VASP | r2scan+rvv10 (spin) | 500 | Yb2P2O8 | 11.539 | 18 | −170.44489 |  | 0.0644 |
| VASP | r2scan+rvv10 (spin) | 500 | Yb4P4O16 | 11.539 | 23 | −341.92219 |  | 0.1744 |
| VASP | r2scan+rvv10 (spin) | 500 | Yb2P2O8 | 11.539 | 22 | −170.45830 |  | 0.0554 |
| VASP | r2scan+rvv10 (spin) | 500 | Yb4P4O16 | 11.539 | 18 | −341.31898 |  | 0.2197 |
| VASP | r2scan+rvv10 (spin) | 500 | Yb2P2O8 | 11.539 | 17 | −170.45921 |  | 0.0581 |
| VASP | r2scan+rvv10 (spin) | 500 | Yb4P4O16 | 11.539 | 23 | −341.33328 |  | 0.2199 |
| VASP | r2scan+rvv10 (spin) | 500 | Yb2P2O8 | 11.537 | 18 | −170.88971 |  | 0.8649 |
| VASP | r2scan+rvv10 (spin) | 500 | Yb2P2O8 | 11.539 | 13 | −170.47955 |  | 0.0193 |
| VASP | r2scan+rvv10 (spin) | 500 | Yb2P2O8 | 11.537 | 18 | −170.61667 |  | 0.1319 |
| VASP | r2scan+rvv10 (spin) | 500 | Yb2P2O8 | 11.537 | 18 | −170.62223 |  | 1.0166 |
| VASP | r2scan+rvv10 (spin) | 500 | Yb2P2O8 | 11.537 | 18 | −170.96062 |  | 0.1716 |
| VASP | r2scan+rvv10 (spin) | 600 | Yb2P2O8 | 11.454 | 11 | −170.73038 | 0.022 | 0.0114 |
| VASP | r2scan+rvv10 (spin) | 600 | Yb2P2O8 | 11.454 | 30 | −170.73061 | 0.032 | 0.0116 |
| VASP | r2scan+rvv10 (spin) | 500 | Yb2P2O8 | 11.454 | 18 | −170.92429 |  | 0.4986 |
| VASP | r2scan+rvv10 (spin) | 500 | Yb2P2O8 | 11.454 | 18 | −170.67886 |  | 0.0282 |
| VASP | r2scan+rvv10 (spin) | 500 | Yb4P4O16 | 11.454 | 12 | −341.35345 |  | 0.0280 |
| VASP | r2scan+rvv10 (spin) | 500 | Yb2P2O8 | 11.454 | 17 | −170.68094 |  | 0.0262 |
| VASP | r2scan+rvv10 (spin) | 500 | Yb4P4O16 | 11.454 | 14 | −341.91514 |  | 0.2074 |
| VASP | r2scan+rvv10 (spin) | 600 | Yb4P4O16 | 11.451 | 8 | −342.03064 | 0.131 | 0.0205 |
| VASP | r2scan+rvv10 (spin) | 500 | V8Se8O36 | 13.667 | 5 | −536.33829 |  | 0.9988 |
| VASP | r2scan+rvv10 | 600 | V8Se8O36 | 12.947 | 4 | −536.77499 | 0.012 | 0.0048 |
| VASP | r2scan+rvv10 | 600 | V8Se8O36 | 12.947 | 14 | −536.77583 | 0.014 | 0.0055 |
| VASP | r2scan+rvv10 (spin) | 500 | Cu4N8O24 | 13.327 | 6 | −266.77113 |  | 0.3494 |
| VASP | r2scan+rvv10 (spin) | 600 | Cu4N8O24 | 12.403 | 6 | −267.06561 | −0.019 | 0.0198 |
| VASP | r2scan+rvv10 | 500 | Cu4N8O24 | 12.403 | 6 | −265.56024 |  | 0.1870 |
| VASP | r2scan+rvv10 (spin) | 500 | Cu4N8O24 | 12.403 | 6 | −266.95669 |  | 0.0551 |
| VASP | r2scan+rvv10 (spin) | 500 | Cu4N8O24 | 12.403 | 6 | −267.02456 |  | 0.0545 |
| VASP | r2scan+rvv10 (spin) | 500 | Cu4N8O24 | 12.403 | 6 | −267.03221 |  | 0.0560 |
| VASP | r2scan+rvv10 (spin) | 500 | Cu4N8O24 | 12.403 | 6 | −266.94929 |  | 0.0551 |
| VASP | r2scan+rvv10 (spin) | 600 | Cu4N8O24 | 12.403 | 16 | −267.14101 | −0.273 | 0.0338 |
| VASP | r2scan+rvv10 (spin) | 500 | Cu2Se4O10 | 14.282 | 12 | −148.33471 |  | 0.2253 |
| VASP | r2scan+rvv10 (spin) | 600 | Cu2Se4O10 | 13.539 | 12 | −148.37914 | −0.024 | 0.0056 |
| VASP | r2scan+rvv10 (spin) | 600 | Cu2Se4O10 | 13.539 | 40 | −148.37935 | −0.060 | 0.0052 |
| VASP | r2scan+rvv10 | 500 | Cu2Se4O10 | 13.539 | 15 | −147.84428 |  | 0.2005 |
| VASP | r2scan+rvv10 (spin) | 500 | Cu2Se4O10 | 13.539 | 15 | −148.39484 |  | 0.0116 |
| VASP | r2scan+rvv10 (spin) | 500 | Cu2Se4O10 | 13.539 | 15 | −148.44371 |  | 0.0628 |
| VASP | r2scan+rvv10 (spin) | 500 | Cu4Se8O20 | 13.539 | 12 | −296.78722 |  | 0.0094 |
| VASP | r2scan+rvv10 (spin) | 500 | Cu2Se4O10 | 13.539 | 18 | −148.39407 |  | 0.0116 |
| VASP | r2scan+rvv10 (spin) | 500 | Cu4Se8O20 | 13.539 | 12 | −296.88112 |  | 0.0559 |
| VASP | r2scan+rvv10 (spin) | 600 | Cu2Se4O10 | 13.539 | 31 | −148.42835 | −0.141 | 0.0654 |
| VASP | r2scan+rvv10 (spin) | 500 | V2Cu1O6 | 10.893 | 31 | −96.20524 |  | 0.5282 |
| VASP | r2scan+rvv10 (spin) | 600 | V2Cu1O6 | 10.672 | 31 | −96.25781 | 0.055 | 0.0121 |
| VASP | r2scan+rvv10 (spin) | 600 | V2Cu1O6 | 10.672 | 148 | −96.25689 | 0.230 | 0.0130 |
| VASP | r2scan+rvv10 | 500 | V2Cu1O6 | 10.672 | 58 | −95.91128 |  | 0.3575 |
| VASP | r2scan+rvv10 (spin) | 500 | V2Cu1O6 | 10.672 | 58 | −96.22367 |  | 0.0237 |
| VASP | r2scan+rvv10 (spin) | 500 | V4Cu2O12 | 10.672 | 30 | −192.45794 |  | 0.0429 |
| VASP | r2scan+rvv10 (spin) | 500 | V4Cu2O12 | 10.672 | 31 | −192.47179 |  | 0.0432 |
| VASP | r2scan+rvv10 (spin) | 500 | V2Cu1O6 | 10.672 | 61 | −96.22383 |  | 0.0233 |
| VASP | r2scan+rvv10 (spin) | 600 | V4Cu2O12 | 10.672 | 62 | −192.53387 | 0.182 | 0.0554 |
| VASP | r2scan+rvv10 (spin) | 500 | Cu8Se8O24 | 12.931 | 6 | −369.04888 |  | 0.5861 |
| VASP | r2scan+rvv10 (spin) | 600 | Cu8Se8O24 | 12.491 | 6 | −369.20753 | −0.052 | 0.0058 |
| VASP | r2scan+rvv10 (spin) | 600 | Cu8Se8O24 | 12.491 | 22 | −369.20940 | −0.037 | 0.0093 |
| VASP | r2scan+rvv10 | 500 | Cu8Se8O24 | 12.491 | 9 | −367.02800 |  | 0.7482 |
| VASP | r2scan+rvv10 (spin) | 500 | Cu8Se8O24 | 12.491 | 9 | −369.27766 |  | 0.0231 |
| VASP | r2scan+rvv10 (spin) | 500 | Cu8Se8O24 | 12.491 | 9 | −369.39912 |  | 0.1947 |
| VASP | r2scan+rvv10 (spin) | 500 | Cu8Se8O24 | 12.491 | 9 | −369.24721 |  | 0.0427 |
| VASP | r2scan+rvv10 (spin) | 500 | Cu8Se8O24 | 12.491 | 9 | −369.42645 |  | 0.1844 |
| VASP | r2scan+rvv10 (spin) | 500 | Cu8Se8O24 | 12.491 | 9 | −369.44965 |  | 0.1814 |
| VASP | r2scan+rvv10 (spin) | 600 | Cu8Se8O24 | 12.518 | 5 | −369.40218 | 0.066 | 0.0292 |
| VASP | r2scan+rvv10 (spin) | 500 | V8Se12O44 | 13.861 | 4 | −648.14476 |  | 1.1812 |
| VASP | r2scan+rvv10 | 600 | V8Se12O44 | 13.383 | 3 | −648.58981 | 0.015 | 0.0076 |
| VASP | r2scan+rvv10 | 600 | V8Se12O44 | 13.383 | 10 | −648.59367 | −0.032 | 0.0050 |
